# Thermoelectric transport: Zr2Si3Se9O, polymorph S4

The nominal charges in Zr2Si3Se9O are Zr +4, Si +4, Se -2 and O -2.

Seebeck coefficient from the bands alone at 300 K, by net doping, for S4 with a gap of 1.43 eV, in μV/K (VASP, r²SCAN without spin–orbit coupling; BoltzTraP2; ± is the largest change with a tenth of the k-points left out)
| State | Carriers | 10¹⁸ per cm³ | 10¹⁹ | 10²⁰ | 10¹⁹, with the rate following the density of states |
| --- | --- | --- | --- | --- | --- |
| S4 | holes | +534 | +336 ± 1 | +140 | +335 |
| S4 | electrons | −549 | −351 ± 1 | −157 | −336 |

No power factor or zT
Neither is given for holes and electrons, since their scattering wasn't calculated.
